# The removal of an element for S24: Zn4HI7

Its self-consistent runs, the preliminary ones and those for corrections included. Energies and band edges depend on the cutoff and k-points, and different programs and functionals share no zero
| Program | Functional | Cutoff (eV) | Cell | Å³/atom | k-points | Energy (eV) | Pressure (GPa) | Largest force (eV/Å) |
| --- | --- | --- | --- | --- | --- | --- | --- | --- |
| VASP | r2scan+rvv10 (spin) | 500 | H2I14 | 35.347 | 6 | −343.63862 |  | 0.1336 |
| VASP | r2scan+rvv10 | 600 | H2I14 | 36.959 | 16 | −343.96454 | −0.013 | 0.0020 |
| VASP | r2scan+rvv10 | 600 | H2I14 | 36.973 | 16 | −343.95278 | −0.002 | 0.0035 |
| VASP | r2scan+rvv10 (spin) | 500 | H2I14 | 53.746 | 4 | −331.69597 |  | 0.1543 |
| VASP | r2scan+rvv10 (spin) | 600 | H2I14 | 34.198 | 6 | −344.71838 | 1.885 | 0.2408 |
| VASP | r2scan+rvv10 (spin) | 600 | H2I14 | 41.543 | 8 | −347.13614 | −0.017 | 0.0163 |
| VASP | r2scan+rvv10 (spin) | 600 | H2I14 | 41.529 | 8 | −347.13654 | −0.012 | 0.0181 |
| VASP | r2scan+rvv10 | 600 | H2I14 | 41.417 | 5 | −347.14713 | 0.004 | 0.0048 |
| VASP | r2scan+rvv10 | 600 | H2I14 | 41.450 | 6 | −347.13707 | 0.001 | 0.0021 |
| VASP | r2scan+rvv10 | 600 | H2I14 | 41.363 | 32 | −344.49988 | −0.221 | 0.1498 |
| VASP | r2scan+rvv10 | 600 | H2I14 | 43.971 | 32 | −346.67809 | 0.037 | 0.0969 |
| VASP | r2scan+rvv10 | 600 | H2I14 | 41.449 | 12 | −347.13816 | −0.001 | 0.0015 |
| VASP | r2scan+rvv10 (spin) | 500 | H2 | 11.780 | 30 | −6.81535 |  | 0.0908 |
| VASP | r2scan+rvv10 | 600 | H2 | 12.342 | 18 | −6.82594 | −0.005 | 0.0026 |
| VASP | r2scan+rvv10 | 600 | H2 | 92.853 | 18 | −6.81724 | 0.263 | 0.1970 |
| VASP | r2scan+rvv10 | 600 | H2 | 10.020 | 6 | −6.82759 | 0.105 | 0.0569 |
| VASP | r2scan+rvv10 | 600 | H2 | 62.353 | 22 | −6.81759 | 0.245 | 0.1368 |
| VASP | r2scan+rvv10 | 600 | H2 | 10.009 | 6 | −6.82735 | −0.020 | 0.0060 |
| VASP | r2scan+rvv10 (spin) | 500 | H4 | 16.113 | 15 | −13.61795 |  | 0.0800 |
| VASP | r2scan+rvv10 | 600 | H4 | 82.450 | 12 | −13.63370 | 0.179 | 0.0943 |
| VASP | r2scan+rvv10 (spin) | 500 | H2I14 | 52.723 | 6 | −346.51255 |  | 0.0531 |
| VASP | r2scan+rvv10 | 600 | H2I14 | 39.504 | 4 | −347.40303 | −0.045 | 0.0210 |
| VASP | r2scan+rvv10 | 600 | H2I14 | 39.616 | 6 | −347.37323 | 0.000 | 0.0046 |
| VASP | r2scan+rvv10 (spin) | 500 | H2I14 | 41.449 | 6 | −347.11772 |  | 0.0133 |
| VASP | r2scan+rvv10 | 600 | H2I14 | 41.411 | 5 | −347.14742 | 0.002 | 0.0025 |
| VASP | r2scan+rvv10 | 600 | H2I14 | 41.449 | 8 | −347.13262 | −0.007 | 0.0120 |
